# Optical properties: Ga2Ir3Pb3O12, polymorph S77

The nominal charges in Ga2Ir3Pb3O12 are Ga +3, Ir +4, Pb +2 and O -2.

Optical properties of Ga2Ir3Pb3O12 in polymorph S77
Structure: S77 (P1), 40 atoms
Spins at the start: parallel, as relaxed; U − J: none
Moments at the end in S77 (P1), which didn't keep to the start (μB; no other start was run): Ir +0.07, +0.35, +0.55, -0.01
Method: independent electrons in r²SCAN+rVV10, with an assumed damping of 0.1 eV
Left out: excitons, local fields (not in the ±; a field response has them), transitions that need a phonon, spin–orbit coupling in the spectrum, bands over 22 eV up, transitions within an open shell, off-diagonal parts between bands

VASP, squared plasma energy along x, y, z (eV²; no gap; filling smeared by 0.2 eV)
3×2×2: 3.100, 0.102, 0.071
4×2×2: 0.761, 0.058, 0.077
5×2×2: 1.923, 0.052, 0.041
mean: 1.928, 0.071, 0.063
used in its place: principal plasma energies from a separate interpolation of the bands in BoltzTraP2 (their errors aren't in the ± below), along their own axes: 0.149 eV along (0.00, 0.85, -0.52), 0.204 eV along (0.00, 0.52, 0.85) and 0.996 eV along (1.00, 0.00, 0.00)
no free electrons' plasma edge (ε₁ is already positive at 0.1 eV) along: x, y, z

First and highest prominent peaks of the mean ε₂ between bands from 0.3 to 10 eV
5.88 eV: 6.62

Colour of reflected daylight (CIELAB)
L* 53, a* -1, b* -1

Values (of the mean spectrum of three close k-meshes; ± is their scatter, and at least the last digit; the count along a₂ and a₃ wasn't varied)
Plasma energy of the free electrons, as a root mean square (eV): 0.59
Least principal plasma energy (eV): 0.15
Greatest principal plasma energy (eV): 1.00
Reflectance at 193 nm (%): 28.6 ± 0.8
Reflectance at 450 nm (%): 22.2 ± 0.4
Reflectance at 589 nm (%): 21.4 ± 1.7
Reflectance at 1550 nm (%): 33.9 ± 3.7

Wall time and hardware
r²SCAN+rVV10, self-consistent (for the spectrum), in VASP at 600 eV, 40 atoms of S77 (P1), 50 k-points, 236 bands: 8972 s on 16 CPU cores (AMD EPYC)
r²SCAN+rVV10, dielectric function at the held density (for the spectrum), in VASP at 600 eV, 40 atoms of S77 (P1), 8 k-points, 352 bands: 579 s on 16 CPU cores (AMD EPYC)
r²SCAN+rVV10, dielectric function at the held density (for the spectrum; 2 runs of its k-mesh series together), in VASP at 600 eV, 40 atoms of S77 (P1), 12 k-points, 352 bands: 1606 s on 16 CPU cores (AMD EPYC)
